# More states and competing phases in DFT: KH2Pb2AuO4

DFT here is VASP in r²SCAN+rVV10.

KAuO2, as DFT relaxed it:
Pmmm; a 3.017, b 3.512, c 5.797, α 90.0, β 90.0, γ 90.0
K 1g 0.000 0.500 0.500
Au 1a 0.000 0.000 0.000
O 2s 0.500 0.000 0.770
K has 8 O at 2.79 Å; Au has 4 O at 2.01 Å.

The relaxation of KAuO2 on the coarser k-mesh, printed by the script:
step  energy/eV  volume/Å³  force/(eV/Å)  pressure/GPa  cycles
   1  -72.84864     63.654        0.0593        -1.049       8
   2    -72.857     62.387         0.064        -0.118      11
   3   -72.8617     61.435        0.0064         0.109       9

VASP's OSZICAR for KAuO2, on the final 8×7×4 k-mesh:
       N       E                     dE             d eps       ncg     rms          rms(c)
DAV:   1    -0.728804565181E+02   -0.72880E+02   -0.72518E-01  5976   0.130E+01    0.535E+00
DAV:   2    -0.728614296592E+02    0.19027E-01   -0.78012E-02  8944   0.527E+00    0.238E+00
DAV:   3    -0.728612420386E+02    0.18762E-03   -0.89590E-03  8912   0.180E+00    0.147E+00
DAV:   4    -0.728608609810E+02    0.38106E-03   -0.16973E-03  8136   0.577E-01    0.150E-01
DAV:   5    -0.728608390815E+02    0.21900E-04   -0.23766E-04  8392   0.152E-01    0.108E-01
DAV:   6    -0.728608471447E+02   -0.80632E-05   -0.30749E-05  7592   0.867E-02    0.382E-02
DAV:   7    -0.728608403379E+02    0.68068E-05   -0.12850E-05  8968   0.821E-02    0.707E-03
DAV:   8    -0.728608405601E+02   -0.22217E-06   -0.29553E-06  5152   0.975E-03
   1 F= -.72860841E+02 E0= -.72860841E+02  d E =-.841211E-19

Au2O3, as DFT relaxed it:
Fdd2; a 10.533, b 12.851, c 3.837, α 90.0, β 90.0, γ 90.0
Au 16b 0.867 0.546 0.246
O 8a 0.000 0.000 0.069
O 16b 0.768 0.918 0.877
Au has 4 O at 1.96–2.07 Å.

The relaxation of Au2O3 on the coarser k-mesh, printed by the script:
step   energy/eV  volume/Å³  force/(eV/Å)  pressure/GPa  cycles
   1  -233.87962     133.32        0.1153        -2.068       9
   2  -233.91022    131.154        0.0311        -0.707      11
   3  -233.91444    129.842        0.0085         0.073      11

VASP's OSZICAR for Au2O3, on the final 7×5×4 k-mesh:
       N       E                     dE             d eps       ncg     rms          rms(c)
DAV:   1    -0.233945419062E+03   -0.23395E+03   -0.29498E+00 17085   0.208E+01    0.791E+00
DAV:   2    -0.233924014467E+03    0.21405E-01   -0.18796E-01 18924   0.770E+00    0.623E+00
DAV:   3    -0.233920749273E+03    0.32652E-02   -0.36592E-02 17572   0.419E+00    0.292E+00
DAV:   4    -0.233914509844E+03    0.62394E-02   -0.88863E-03 18892   0.183E+00    0.453E-01
DAV:   5    -0.233914663483E+03   -0.15364E-03   -0.32424E-03 18324   0.410E-01    0.869E-02
DAV:   6    -0.233914639925E+03    0.23559E-04   -0.12317E-04 15708   0.165E-01    0.546E-02
DAV:   7    -0.233914649813E+03   -0.98880E-05   -0.24214E-05 13420   0.485E-02    0.202E-02
DAV:   8    -0.233914652100E+03   -0.22877E-05   -0.48675E-06  7228   0.412E-02
   1 F= -.23391465E+03 E0= -.23391465E+03  d E =-.116332E-43

H2Pb3O4, as DFT relaxed it:
P-421c; a 7.941, b 7.941, c 9.293, α 90.0, β 90.0, γ 90.0
H 8e 0.656 0.834 0.742
Pb 4c 0.500 0.500 0.779
Pb 8e 0.804 0.634 0.502
O 8e 0.801 0.922 0.874
O 8e 0.261 0.102 0.170
H has 1 O at 0.98 Å; Pb has 4 O at 2.21–2.49 Å.

The relaxation of H2Pb3O4 on the coarser k-mesh, printed by the script:
step   energy/eV  volume/Å³  force/(eV/Å)  pressure/GPa  cycles
   1  -829.51684    630.557        0.1172        -0.967       8
   2  -829.59076     618.03        0.1227        -0.761      11
   3  -829.66497    601.939        0.0802        -0.369      11
   4  -829.68682     581.97        0.0595         0.129      11
   5   -829.6898    586.056        0.0268        -0.042      11

VASP's OSZICAR for H2Pb3O4, on the final 3×3×3 k-mesh:
       N       E                     dE             d eps       ncg     rms          rms(c)
DAV:   1    -0.829652870517E+03   -0.82965E+03   -0.55820E+00  2832   0.192E+01    0.185E+00
DAV:   2    -0.829683472641E+03   -0.30602E-01   -0.64787E-01  3848   0.606E+00    0.105E+00
DAV:   3    -0.829687546491E+03   -0.40739E-02   -0.69947E-02  4000   0.198E+00    0.327E-01
DAV:   4    -0.829688494059E+03   -0.94757E-03   -0.58144E-03  4080   0.875E-01    0.135E-01
DAV:   5    -0.829688769289E+03   -0.27523E-03   -0.13148E-03  3656   0.214E-01    0.559E-02
DAV:   6    -0.829688797843E+03   -0.28555E-04   -0.30199E-04  3824   0.128E-01    0.254E-02
DAV:   7    -0.829688794214E+03    0.36290E-05   -0.63927E-05  2416   0.758E-02
   1 F= -.82968879E+03 E0= -.82968879E+03  d E =-.273456E-33

KH5O3, as DFT relaxed it:
Fdd2; a 9.851, b 13.298, c 9.960, α 90.0, β 90.0, γ 90.0
K 16b 0.251 0.619 0.621
H 16b 0.017 0.290 0.677
H 16b 0.782 0.302 0.916
H 16b 0.557 0.700 0.580
H 16b 0.253 0.374 0.606
H 16b 0.313 0.710 0.350
O 8a 0.750 0.250 0.851
O 16b 0.480 0.744 0.605
O 16b 0.321 0.382 0.537
O 8a 0.750 0.250 0.405
K has 8 O at 2.77–3.06 Å; H has 1 O at 0.96–1.00 Å.

The relaxation of KH5O3 on the coarser k-mesh, printed by the script:
step   energy/eV  volume/Å³  force/(eV/Å)  pressure/GPa  cycles
   1  -214.91594    352.046        0.1706        -1.235       9
   2  -214.98043    345.048        0.1765        -0.763       9
   3  -215.04022    339.655        0.1377        -0.618      10
   4  -215.08155    334.068        0.1267        -0.381      10
   5  -215.10416    329.285        0.0737        -0.192      10
   6  -215.10529    325.124        0.0877        -0.083       9
   7  -215.10885    326.188        0.0291        -0.105      10

VASP's OSZICAR for KH5O3, on the final 4×4×4 k-mesh:
       N       E                     dE             d eps       ncg     rms          rms(c)
DAV:   1    -0.215108643868E+03   -0.21511E+03   -0.24705E+00  6287   0.124E+01    0.127E+00
DAV:   2    -0.215113480570E+03   -0.48367E-02   -0.16690E-01  8608   0.253E+00    0.117E+00
DAV:   3    -0.215112325562E+03    0.11550E-02   -0.85839E-03  8775   0.576E-01    0.847E-01
DAV:   4    -0.215111563920E+03    0.76164E-03   -0.33037E-03  7936   0.299E-01    0.154E-01
DAV:   5    -0.215111439054E+03    0.12487E-03   -0.84726E-04  9472   0.228E-01    0.211E-01
DAV:   6    -0.215111493032E+03   -0.53978E-04   -0.50531E-04  8080   0.120E-01    0.765E-02
DAV:   7    -0.215111457456E+03    0.35576E-04   -0.20931E-04  7752   0.122E-01    0.145E-02
DAV:   8    -0.215111458700E+03   -0.12440E-05   -0.28353E-05  5744   0.423E-02
   1 F= -.21511146E+03 E0= -.21511146E+03  d E =-.144800E-11

Pb2O3, as DFT relaxed it:
P21/c; a 7.560, b 5.653, c 7.826, α 90.0, β 113.1, γ 90.0
Pb 4e 0.089 0.754 0.117
Pb 4e 0.611 0.740 0.144
O 4e 0.370 0.627 0.267
O 4e 0.809 0.909 0.950
O 4e 0.933 0.433 0.140
Pb has 4 or 6 O at 2.11–2.69 Å.

The relaxation of Pb2O3 on the coarser k-mesh, printed by the script:
step   energy/eV  volume/Å³  force/(eV/Å)  pressure/GPa  cycles
   1  -536.54022    313.271        0.0609        -1.263       9
   2  -536.56496    307.047        0.0653         0.296      11
   3  -536.56961    307.702        0.0067         0.029      11

VASP's OSZICAR for Pb2O3, on the final 4×4×3 k-mesh:
       N       E                     dE             d eps       ncg     rms          rms(c)
DAV:   1    -0.536993740797E+03   -0.53699E+03   -0.31596E+00  8416   0.218E+01    0.403E+00
DAV:   2    -0.536554325166E+03    0.43942E+00   -0.15289E+00  9040   0.163E+01    0.112E+00
DAV:   3    -0.536565484170E+03   -0.11159E-01   -0.21310E-01  8528   0.437E+00    0.660E-01
DAV:   4    -0.536567891831E+03   -0.24077E-02   -0.26508E-02  9072   0.119E+00    0.356E-01
DAV:   5    -0.536568763098E+03   -0.87127E-03   -0.31646E-03  8464   0.599E-01    0.991E-02
DAV:   6    -0.536568686873E+03    0.76226E-04   -0.81698E-04  8240   0.338E-01    0.325E-02
DAV:   7    -0.536568714693E+03   -0.27820E-04   -0.42383E-04  9088   0.162E-01    0.269E-02
DAV:   8    -0.536568706941E+03    0.77513E-05   -0.32105E-05  6112   0.647E-02    0.100E-02
DAV:   9    -0.536568703263E+03    0.36780E-05   -0.16529E-05  4688   0.381E-02
   1 F= -.53656870E+03 E0= -.53656870E+03  d E =-.343297E-28

Pb5O6, as DFT relaxed it:
P21/c; a 13.987, b 5.199, c 5.809, α 90.0, β 90.6, γ 90.0
Pb 4e 0.096 0.500 0.814
Pb 4e 0.305 0.503 0.355
Pb 2d 0.500 0.000 0.500
O 4e 0.350 0.366 0.007
O 4e 0.551 0.336 0.685
O 4e 0.943 0.119 0.327
Pb has 3 or 6 O at 2.15–2.25 Å.

The relaxation of Pb5O6 on the coarser k-mesh, printed by the script:
step   energy/eV  volume/Å³  force/(eV/Å)  pressure/GPa  cycles
   1  -650.24499    453.778        0.1241        -0.651       9
   2  -650.29098    444.737        0.1139        -0.354      10
   3  -650.37119    435.157        0.0815        -0.272      12
   4  -650.41953    425.433        0.0706        -0.186      12
   5  -650.42212    420.992         0.165        -0.652      12
   6  -650.43796    421.911        0.0508         0.104      12
   7  -650.43659    422.191        0.0575        -0.131      11
   8  -650.44156    422.427        0.0343         0.056      12

VASP's OSZICAR for Pb5O6, on the final 5×4×2 k-mesh:
       N       E                     dE             d eps       ncg     rms          rms(c)
DAV:   1    -0.650408709360E+03   -0.65041E+03   -0.36326E+00  6720   0.197E+01    0.155E+00
DAV:   2    -0.650412115935E+03   -0.34066E-02   -0.58458E-01  8448   0.633E+00    0.836E-01
DAV:   3    -0.650412992040E+03   -0.87610E-03   -0.42928E-02  8312   0.199E+00    0.447E-01
DAV:   4    -0.650414787206E+03   -0.17952E-02   -0.13115E-02  8288   0.119E+00    0.143E-01
DAV:   5    -0.650414933211E+03   -0.14600E-03   -0.14775E-03  8968   0.424E-01    0.570E-02
DAV:   6    -0.650414955623E+03   -0.22412E-04   -0.34686E-04  7992   0.178E-01    0.240E-02
DAV:   7    -0.650414956626E+03   -0.10029E-05   -0.61982E-05  7400   0.847E-02
   1 F= -.65041496E+03 E0= -.65041496E+03  d E =-.171733E-33

K4Pb3O8, as DFT relaxed it:
R-3m; a 6.812, b 6.812, c 19.656, α 90.0, β 90.0, γ 120.0
K 3a 0.000 0.000 0.000
K 6c 0.667 0.333 0.978
K 3b 0.667 0.333 0.833
Pb 9d 0.167 0.833 0.833
O 6c 0.000 0.000 0.774
O 18h 0.481 0.519 0.773
K has 4 or 6 O at 2.50–2.76 Å; Pb has 6 O at 2.21–2.29 Å.

The relaxation of K4Pb3O8 on the coarser k-mesh, printed by the script:
step   energy/eV  volume/Å³  force/(eV/Å)  pressure/GPa  cycles
   1  -264.98091    267.123        0.0623        -0.879       8
   2  -264.99004    261.816        0.0563         0.377      13
   3  -264.99245    263.302        0.0082         0.058      19

VASP's OSZICAR for K4Pb3O8, on the final 5×4×4 k-mesh:
       N       E                     dE             d eps       ncg     rms          rms(c)
DAV:   1    -0.264991746899E+03   -0.26499E+03   -0.32910E+00  9472   0.185E+01    0.215E+00
DAV:   2    -0.264992061298E+03   -0.31440E-03   -0.33975E-01 13496   0.582E+00    0.145E+00
DAV:   3    -0.264992832787E+03   -0.77149E-03   -0.23377E-02 11448   0.155E+00    0.665E-01
DAV:   4    -0.264993051286E+03   -0.21850E-03   -0.57530E-03 12752   0.743E-01    0.197E-01
DAV:   5    -0.264993083535E+03   -0.32249E-04   -0.74267E-04 12104   0.278E-01    0.133E-01
DAV:   6    -0.264993093262E+03   -0.97271E-05   -0.24343E-04 12360   0.114E-01    0.365E-02
DAV:   7    -0.264993099217E+03   -0.59545E-05   -0.26367E-05  8752   0.658E-02    0.140E-02
DAV:   8    -0.264993098273E+03    0.94352E-06   -0.59331E-06  6592   0.311E-02
   1 F= -.26499310E+03 E0= -.26499310E+03  d E =-.366446E-35

KPb4O8, as DFT relaxed it:
Cm; a 15.327, b 3.436, c 10.494, α 90.0, β 131.2, γ 90.0
K 2a 0.548 0.000 0.063
Pb 2a 0.871 0.500 0.561
Pb 2a 0.858 0.000 0.214
Pb 2a 0.171 0.000 0.849
Pb 2a 0.157 0.500 0.503
O 2a 0.143 0.000 0.619
O 2a 0.055 0.500 0.780
O 2a 0.972 0.500 0.283
O 2a 0.879 0.000 0.438
O 2a 0.849 0.000 0.676
O 2a 0.728 0.500 0.106
O 2a 0.177 0.000 0.382
O 2a 0.296 0.500 0.956
K has 8 O at 3.03–3.53 Å; Pb has 6 O at 2.15–2.28 Å.

The relaxation of KPb4O8 on the coarser k-mesh, printed by the script:
step   energy/eV  volume/Å³  force/(eV/Å)  pressure/GPa  cycles
   1  -291.32548    209.779        0.1226         0.209       9
   2  -291.32045    205.598        0.1522         1.288      12
   3  -291.34143    207.998        0.0381         0.066      11
   4  -291.34214     207.89        0.0154         0.085      12

VASP's OSZICAR for KPb4O8, on the final 10×5×4 k-mesh:
       N       E                     dE             d eps       ncg     rms          rms(c)
DAV:   1    -0.291395957868E+03   -0.29140E+03   -0.31202E+00 25680   0.220E+01    0.196E+00
DAV:   2    -0.291340613560E+03    0.55344E-01   -0.42199E-01 28944   0.999E+00    0.936E-01
DAV:   3    -0.291336161422E+03    0.44521E-02   -0.69967E-02 27200   0.285E+00    0.520E-01
DAV:   4    -0.291335798025E+03    0.36340E-03   -0.16349E-02 27608   0.104E+00    0.234E-01
DAV:   5    -0.291335568364E+03    0.22966E-03   -0.22588E-03 27256   0.675E-01    0.756E-02
DAV:   6    -0.291335553423E+03    0.14941E-04   -0.48668E-04 27224   0.212E-01    0.491E-02
DAV:   7    -0.291335533272E+03    0.20151E-04   -0.10766E-04 27977   0.132E-01    0.218E-02
DAV:   8    -0.291335520548E+03    0.12724E-04   -0.23844E-05 20040   0.678E-02    0.705E-03
DAV:   9    -0.291335519210E+03    0.13380E-05   -0.10233E-05 15529   0.323E-02
   1 F= -.29133552E+03 E0= -.29133159E+03  d E =-.785400E-02

K2PbO3, as DFT relaxed it:
P63/mcm; a 5.989, b 5.989, c 12.314, α 90.0, β 90.0, γ 120.0
K 6g 0.690 0.690 0.750
K 2b 0.000 0.000 0.500
Pb 4d 0.333 0.667 0.000
O 12k 0.615 0.615 0.399
K has 6 O at 2.59–2.80 Å; Pb has 6 O at 2.24 Å.

The relaxation of K2PbO3 on the coarser k-mesh, printed by the script:
step   energy/eV  volume/Å³  force/(eV/Å)  pressure/GPa  cycles
   1  -391.68246    389.275        0.0463        -1.131       8
   2  -391.70719     381.54        0.0499          0.25      14
   3  -391.71026    382.486        0.0032         0.084      20

VASP's OSZICAR for K2PbO3, on the final 5×5×2 k-mesh:
       N       E                     dE             d eps       ncg     rms          rms(c)
DAV:   1    -0.391710568432E+03   -0.39171E+03   -0.46869E+00  3544   0.162E+01    0.262E+00
DAV:   2    -0.391717778281E+03   -0.72098E-02   -0.40011E-01  4880   0.501E+00    0.169E+00
DAV:   3    -0.391723109993E+03   -0.53317E-02   -0.37721E-02  4176   0.132E+00    0.744E-01
DAV:   4    -0.391724202780E+03   -0.10928E-02   -0.47075E-03  4688   0.493E-01    0.130E-01
DAV:   5    -0.391724247596E+03   -0.44816E-04   -0.64079E-04  4248   0.221E-01    0.830E-02
DAV:   6    -0.391724238972E+03    0.86239E-05   -0.45873E-05  3480   0.469E-02    0.230E-02
DAV:   7    -0.391724229795E+03    0.91773E-05   -0.11661E-05  2256   0.397E-02    0.125E-02
DAV:   8    -0.391724227702E+03    0.20926E-05   -0.10572E-05  2328   0.218E-02
   1 F= -.39172423E+03 E0= -.39172423E+03  d E =-.340601E-77

KHO, as DFT relaxed it:
Cmc21; a 3.889, b 10.329, c 3.945, α 90.0, β 90.0, γ 90.0
K 4a 0.000 0.639 0.239
H 4a 0.000 0.968 0.097
O 4a 0.000 0.896 0.258
K has 7 O at 2.65–3.18 Å; H has 1 O at 0.98 Å.

The relaxation of KHO on the coarser k-mesh, printed by the script:
step  energy/eV  volume/Å³  force/(eV/Å)  pressure/GPa  cycles
   1  -43.54634     81.454        0.0363        -0.805       7
   2  -43.55286     79.832        0.0615        -0.328       9
   3  -43.55274     78.705        0.0592         0.246      10
   4  -43.55357     79.083        0.0233        -0.081      11
   5  -43.55378     79.222        0.0044        -0.067      10

VASP's OSZICAR for KHO, on the final 6×6×5 k-mesh:
       N       E                     dE             d eps       ncg     rms          rms(c)
DAV:   1    -0.435585481377E+02   -0.43559E+02   -0.62304E-01  4616   0.876E+00    0.134E+00
DAV:   2    -0.435543648831E+02    0.41833E-02   -0.38027E-02  6960   0.201E+00    0.520E-01
DAV:   3    -0.435539422779E+02    0.42261E-03   -0.22253E-03  6408   0.392E-01    0.309E-01
DAV:   4    -0.435539703990E+02   -0.28121E-04   -0.79814E-04  6560   0.297E-01    0.137E-01
DAV:   5    -0.435539970510E+02   -0.26652E-04   -0.64139E-05  6680   0.696E-02    0.903E-02
DAV:   6    -0.435540062783E+02   -0.92273E-05   -0.19459E-05  5608   0.400E-02    0.178E-02
DAV:   7    -0.435540030876E+02    0.31908E-05   -0.67748E-06  6096   0.306E-02    0.876E-03
DAV:   8    -0.435540034322E+02   -0.34460E-06   -0.44200E-07  3416   0.696E-03
   1 F= -.43554003E+02 E0= -.43554003E+02  d E =-.114118E-23

Pb3O4, as DFT relaxed it:
P42/mbc; a 8.821, b 8.821, c 6.608, α 90.0, β 90.0, γ 90.0
Pb 8h 0.161 0.856 0.500
Pb 4d 0.000 0.500 0.750
O 8h 0.863 0.406 0.500
O 8g 0.172 0.328 0.750
Pb has 3 or 6 O at 2.15–2.33 Å.

The relaxation of Pb3O4 on the coarser k-mesh, printed by the script:
step   energy/eV  volume/Å³  force/(eV/Å)  pressure/GPa  cycles
   1  -792.21768    529.253        0.0635        -1.133       9
   2  -792.27218    518.736         0.067        -0.239      11
   3  -792.28348    514.179        0.0127         0.021      11

VASP's OSZICAR for Pb3O4, on the final 4×3×3 k-mesh:
       N       E                     dE             d eps       ncg     rms          rms(c)
DAV:   1    -0.792292931983E+03   -0.79229E+03   -0.42448E+00  3948   0.185E+01    0.176E+00
DAV:   2    -0.792298965932E+03   -0.60339E-02   -0.67652E-01  5192   0.444E+00    0.920E-01
DAV:   3    -0.792303800086E+03   -0.48342E-02   -0.57280E-02  5496   0.126E+00    0.492E-01
DAV:   4    -0.792305557185E+03   -0.17571E-02   -0.11822E-02  5456   0.115E+00    0.179E-01
DAV:   5    -0.792305218679E+03    0.33851E-03   -0.21195E-03  5692   0.365E-01    0.430E-02
DAV:   6    -0.792305255772E+03   -0.37093E-04   -0.56614E-04  5416   0.148E-01    0.198E-02
DAV:   7    -0.792305257436E+03   -0.16637E-05   -0.32040E-05  2932   0.548E-02
   1 F= -.79230526E+03 E0= -.79230526E+03  d E =-.307092E-48
